# Phonons of Ag7Hg in DFT: NaInAgHgO2

Calculated with VASP (r²SCAN+rVV10) and phonopy.

## The displacements

| Run | Atom | Displacement (Å) | Energy above the undisplaced cell (meV) | Restoring force over displacement (eV/Å²) | Electronic steps |
| --- | --- | --- | --- | --- | --- |
| 1 | Ag 1 | 0.0000 0.0141 0.0141 | 0.95 | 4.863 | 11 |
| 2 | Ag 49 | 0.0000 0.0141 0.0141 | 0.98 | 4.970 | 11 |
| 3 | Hg 57 | 0.0000 0.0141 0.0141 | 1.16 | 5.855 | 11 |
| 4 | Ag 1 | 0.0000 −0.0141 −0.0141 | 0.95 | 4.861 | 11 |
| 5 | Ag 49 | 0.0000 −0.0141 −0.0141 | 0.98 | 4.951 | 11 |
| 6 | Hg 57 | 0.0000 −0.0141 −0.0141 | 1.16 | 5.855 | 11 |

## The run that the report quotes

```
DAV:   5    -0.144102552374E+04    0.15411E-03   -0.17578E-03 16976   0.210E-01    0.112E-01
DAV:   6    -0.144102544997E+04    0.73766E-04   -0.28149E-04 15312   0.719E-02    0.503E-02
DAV:   7    -0.144102547646E+04   -0.26486E-04   -0.70038E-05 16760   0.245E-02    0.354E-02
DAV:   8    -0.144102550574E+04   -0.29277E-04   -0.81939E-06  8872   0.113E-02    0.858E-03
DAV:   9    -0.144102552507E+04   -0.19332E-04   -0.22291E-06  6384   0.591E-03    0.238E-03
DAV:  10    -0.144102552808E+04   -0.30166E-05   -0.11970E-06  6096   0.508E-03    0.130E-03
DAV:  11    -0.144102552826E+04   -0.17983E-06   -0.78048E-07  6056   0.383E-03
   1 F= -.14410255E+04 E0= -.14409946E+04  d E =-.619243E-01
```

```
  FREE ENERGIE OF THE ION-ELECTRON SYSTEM (eV)
  ---------------------------------------------------
  free  energy   TOTEN  =     -1441.02552826 eV

  energy  without entropy=    -1440.96360395  energy(sigma->0) =    -1440.99456611
 POSITION                                       TOTAL-FORCE (eV/Angst)
 -----------------------------------------------------------------------------------
      2.05843      2.05843      0.00000        -0.013726     -0.010969      0.003221
      2.05843      6.17530      4.11687         0.000432     -0.000582     -0.000798
      6.17530      2.05843      4.11687        -0.000192      0.000084     -0.000103
      6.17530      6.17530      8.23373        -0.000128      0.000267     -0.000179
      6.17530      6.17530      0.00000        -0.014267     -0.011290      0.003473
      6.17530     10.29217      4.11687         0.000465     -0.000621     -0.000801
     10.29217      6.17530      4.11687        -0.000332      0.000073     -0.000072
     10.29217     10.29217      8.23373        -0.000180      0.000256     -0.000106
      4.11687      2.05843      2.05843        -0.000674     -0.000405     -0.000405
      4.11687      6.17530      6.17530         0.000723     -0.000361     -0.000361
      8.23373      2.05843      6.17530         0.000000      0.002827      0.002956
      8.23373      6.17530     10.29217         0.000000      0.000473      0.000415
      8.23373      6.17530      2.05843         0.000000      0.002956      0.002827
      8.23373     10.29217      6.17530         0.000000      0.000415      0.000473
     12.35060      6.17530      6.17530        -0.000723     -0.000361     -0.000361
     12.35060     10.29217     10.29217         0.000674     -0.000405     -0.000405
      2.05843      0.00000      2.05843        -0.013726      0.003221     -0.010969
      2.05843      4.11687      6.17530         0.000432     -0.000798     -0.000582
      6.17530      0.00000      6.17530        -0.014267      0.003473     -0.011290
      6.17530      4.11687     10.29217         0.000465     -0.000801     -0.000621
      6.17530      4.11687      2.05843        -0.000192     -0.000103      0.000084
      6.17530      8.23373      6.17530        -0.000128     -0.000179      0.000267
     10.29217      4.11687      6.17530        -0.000332     -0.000072      0.000073
     10.29217      8.23373     10.29217        -0.000180     -0.000106      0.000256
      2.05843      4.11687      2.05843        -0.000465     -0.000801     -0.000621
      2.05843      8.23373      6.17530         0.014267      0.003473     -0.011290
      6.17530      4.11687      6.17530         0.000332     -0.000072      0.000073
      6.17530      8.23373     10.29217         0.000180     -0.000106      0.000256
      6.17530      8.23373      2.05843         0.013726      0.003221     -0.010969
      6.17530     12.35060      6.17530        -0.000432     -0.000798     -0.000582
     10.29217      8.23373      6.17530         0.000128     -0.000179      0.000267
     10.29217     12.35060     10.29217         0.000192     -0.000103      0.000084
      0.00000      2.05843      2.05843         0.000000     -0.024007     -0.024007
      0.00000      6.17530      6.17530         0.000000     -0.026340     -0.026340
      4.11687      2.05843      6.17530         0.000025     -0.000154     -0.000128
      4.11687      6.17530     10.29217        -0.000025     -0.000128     -0.000154
      4.11687      6.17530      2.05843         0.000025     -0.000128     -0.000154
      4.11687     10.29217      6.17530        -0.000025     -0.000154     -0.000128
      8.23373      6.17530      6.17530         0.000000      0.000020      0.000020
      8.23373     10.29217     10.29217         0.000000      0.000093      0.000093
      2.05843      2.05843      4.11687        -0.000465     -0.000621     -0.000801
      2.05843      6.17530      8.23373         0.014267     -0.011290      0.003473
      6.17530      2.05843      8.23373         0.013726     -0.010969      0.003221
      6.17530      6.17530     12.35060        -0.000432     -0.000582     -0.000798
      6.17530      6.17530      4.11687         0.000332      0.000073     -0.000072
      6.17530     10.29217      8.23373         0.000180      0.000256     -0.000106
     10.29217      6.17530      8.23373         0.000128      0.000267     -0.000179
     10.29217     10.29217     12.35060         0.000192      0.000084     -0.000103
      4.11687      4.11687      4.11687         0.000089      0.000085      0.000085
      4.11687      8.23373      8.23373        -0.000025      0.000281      0.000281
      8.23373      4.11687      8.23373         0.000000     -0.002243      0.000152
      8.23373      8.23373     12.35060         0.000000      0.000284     -0.002317
      8.23373      8.23373      4.11687         0.000000      0.000152     -0.002243
      8.23373     12.35060      8.23373         0.000000     -0.002317      0.000284
     12.35060      8.23373      8.23373         0.000025      0.000281      0.000281
     12.35060     12.35060     12.35060        -0.000089      0.000085      0.000085
      0.00000      8.21959      8.21959         0.000000      0.082799      0.082799
      0.00000      4.11687      4.11687         0.000000      0.001096      0.001096
      4.11687      0.00000      4.11687         0.000201      0.000135      0.000867
      4.11687      4.11687      8.23373        -0.000201      0.000867      0.000135
      4.11687      4.11687      0.00000         0.000201      0.000867      0.000135
      4.11687      8.23373      4.11687        -0.000201      0.000135      0.000867
      8.23373      4.11687      4.11687         0.000000      0.000724      0.000724
      8.23373      8.23373      8.23373         0.000000     -0.001282     -0.001282
 -----------------------------------------------------------------------------------
    total drift:                                0.000002      0.000003      0.000003
```

## Frequencies at the wave vectors that the supercell holds, in THz

(0.500, 0.500, 0.500): 1.35 1.35 1.49 1.49 2.42 2.42 2.59 2.72 2.76 2.76 2.91 3.09 3.09 3.23 3.23 3.25 3.51 3.67 4.52 4.52 4.52 4.53 4.53 4.59

(0.000, 0.500, 0.500): 1.80 1.80 1.96 2.17 2.21 2.21 2.28 2.28 2.51 3.13 3.15 3.15 3.25 3.25 3.51 3.64 3.92 3.92 3.98 3.98 4.21 4.21 4.22 4.37
